# The study of a defect for S1: Na5SbO

Its self-consistent runs, the preliminary ones and those for corrections included. Energies and band edges depend on the cutoff and k-points, and different programs and functionals share no zero. A gap that is reported also takes in k-points off these meshes
| Program | Functional | Cutoff (eV) | Cell | Å³/atom | k-points | Energy (eV) | Band edges on its mesh (eV) | Pressure (GPa) | Largest force (eV/Å) |
| --- | --- | --- | --- | --- | --- | --- | --- | --- | --- |
| Our DFT code | r2scan+rvv10 | 500 | Na20Sb4O4 | 21.218 | 8 | −58040.26262 | 4.0935 5.4451 | 0.156 | 0.0263 |
| Our DFT code | r2scan+rvv10 | 500 | Na20Sb4O4 | 21.327 | 8 | −58040.27099 | 4.0509 5.3952 | 0.001 | 0.0063 |
| Our DFT code | r2scan+rvv10 | 500 | Na20Sb4O4 | 21.327 | 22 | −58040.27802 | 4.0499 5.3948 | 0.005 | 0.0061 |
| Our DFT code | r2scan (the frozen core as stored) | 500 | Na20Sb4O4 | 21.327 | 8 | −58057.98421 | 4.0734 5.4518 | 0.387 | 0.0066 |
| Our DFT code | r2scan (the frozen core as stored) | 500 | Na20Sb4O4 | 21.327 | 22 | −58057.99091 | 4.0725 5.4514 | 0.391 | 0.0066 |
| Our DFT code | r2scan (the frozen core as stored) | 500 | Na20Sb4O4 | 21.327 | 22 | −58057.99091 | 4.0725 5.4514 |  |  |
| Our DFT code | hse06 (the frozen core as stored) | 500 | Na20Sb4O4 | 21.327 | 6 | −57966.96697 | 3.8461 5.3072 |  |  |
| Our DFT code | r2scan (the frozen core as stored) | 500 | Na20Sb4O4 | 21.327 | 16 | −58057.98980 | 4.0726 5.4515 | 0.390 | 0.0065 |
| VASP | r2scan | 420 | Na20Sb4O4 | 21.327 | 16 | −223.58425 |  | −0.239 | 0.0337 |
| VASP | r2scan+rvv10 | 420 | Na20Sb4O4 | 21.327 | 16 | −216.66300 |  | −0.625 | 0.0356 |
| Our DFT code | r2scan | 500 | Na20Sb4O4 | 21.327 | 8 | −58057.98404 | 4.0733 5.4522 | 0.390 | 0.0069 |
| Our DFT code | r2scan | 500 | Na20Sb4O4 | 21.327 | 22 | −58057.99074 | 4.0724 5.4518 | 0.393 | 0.0068 |
| Our DFT code | r2scan | 500 | Na20Sb4O4 | 21.327 | 8 | −58057.98404 | 4.0733 5.4522 |  |  |
| Our DFT code | r2scan | 500 | Na20Sb4O4 | 21.327 | 20 | −58057.98962 | 4.0726 5.4519 |  |  |
| VASP | r2scan+rvv10 | 420 | Na1 | 37.656 | 56 | −3.27982 |  | −0.263 | 0.0000 |
| VASP | r2scan+rvv10 | 420 | Sb2 | 31.584 | 111 | −51.07742 |  | −0.519 | 0.0882 |
| VASP | r2scan+rvv10 | 420 | Sn2 | 35.394 | 35 | −48.67531 |  | −0.594 | 0.0000 |
| Our DFT code | r2scan+rvv10 (spin) | 500 | Na2O1 | 13.767 | 16 | −3546.14759 | 3.3025 5.8900 | −0.272 | 0.0000 |
| Our DFT code | r2scan+rvv10 | 500 | Na2O1 | 13.767 | 10 | −3546.14734 | 3.2957 5.8901 | −0.273 | 0.0000 |
| Our DFT code | r2scan+rvv10 | 500 | Na2O1 | 13.767 | 45 | −3546.14764 | 3.3050 5.8900 | −0.272 | 0.0000 |
| Our DFT code | r2scan+rvv10 (spin) | 500 | Na6Sb2 | 29.037 | 10 | −21927.91295 | 3.5775 4.5339 | −0.222 | 0.0157 |
| Our DFT code | r2scan+rvv10 | 500 | Na6Sb2 | 29.037 | 10 | −21927.91295 | 3.5775 4.5339 | −0.222 | 0.0157 |
| Our DFT code | r2scan+rvv10 | 500 | Na6Sb2 | 29.037 | 24 | −21927.92115 | 3.5744 4.5331 | −0.222 | 0.0160 |
| Our DFT code | r2scan+rvv10 (spin) | 500 | Na5Sn2 | 26.628 | 8 | −19515.94582 |  | −0.224 | 0.0594 |
| Our DFT code | r2scan+rvv10 | 500 | Na5Sn2 | 26.528 | 16 | −19515.98529 |  | −0.081 | 0.0269 |
| Our DFT code | r2scan+rvv10 | 500 | Na5Sn2 | 26.528 | 58 | −19515.98402 |  | −0.071 | 0.0260 |
| Our DFT code | r2scan+rvv10 (spin) | 420 | Na5Sn2 | 26.528 | 28 | −19515.79751 |  | 0.079 | 0.0403 |
| Our DFT code | r2scan+rvv10 | 420 | Na5Sn2 | 26.528 | 28 | −19515.97088 |  | −0.065 | 0.0274 |
| Our DFT code | r2scan+rvv10 (spin) | 500 | Na30Sn8 | 29.309 | 3 | −92946.79113 |  | −0.318 | 0.0536 |
| Our DFT code | r2scan+rvv10 (spin) | 500 | Na30Sn8 | 29.052 | 4 | −92946.92820 |  | −0.132 | 0.0223 |
| Our DFT code | r2scan+rvv10 | 500 | Na30Sn8 | 29.052 | 10 | −92946.92578 |  | −0.124 | 0.0236 |

Its other runs
| Program | Run | Functional | Cutoff or basis | Atoms | k-mesh | Charge | Energy (eV) | Levels round the gap (eV) |
| --- | --- | --- | --- | --- | --- | --- | --- | --- |
| VASP | supercell | pbesol | 300 eV | 112 | one point |  | −356.13918 | 1.937 1.988 3.660 3.860 |
| VASP | supercell | pbesol | 300 eV | 112 | one point | -1 | −351.71216 | 2.379 2.406 3.647 3.839 |
| VASP | supercell | pbesol | 300 eV | 112 | one point | +1 | −356.13474 | 2.058 2.066 2.073 3.670 |
| VASP | supercell | pbesol | 300 eV | 112 | one point | +1 | −356.13426 | 2.056 2.062 2.070 3.669 |
| VASP | supercell | pbesol | 300 eV | 112 | one point | +1 | −353.14916 | 2.336 2.383 3.141 3.689 |
| VASP | supercell | pbesol | 300 eV | 112 | one point | +1 | −356.31503 | 1.940 1.972 3.660 3.859; 1.934 2.112 2.216 2.250 |
| VASP | supercell | pbesol | 300 eV | 112 | one point | +3 | −360.14923 | 1.886 1.946 1.961 1.984 |
| VASP | supercell | pbesol | 300 eV | 112 | one point | +3 | −360.14880 | 1.887 1.946 1.960 1.983 |
| VASP | supercell | pbesol | 300 eV | 112 | one point | +3 | −357.50981 | 2.075 2.091 2.098 3.194 |
| VASP | supercell | pbesol | 300 eV | 112 | one point | +3 | −360.37653 | 1.863 1.898 1.961 3.669; 1.866 1.903 2.104 2.121 |
| VASP | supercell | pbesol | 300 eV | 112 | one point |  | −354.08983 | 2.140 2.159 3.654 3.850; 2.236 2.253 2.373 3.668 |
| VASP | supercell | pbesol | 300 eV | 112 | one point |  | −354.08915 | 2.143 2.161 3.655 3.850; 2.239 2.255 2.375 3.668 |
| VASP | supercell | pbesol | 300 eV | 112 | one point | +2 | −358.30460 | 1.875 1.926 2.001 3.669; 1.911 1.997 2.141 2.171 |
| VASP | supercell | pbesol | 300 eV | 112 | one point | +2 | −358.30798 | 1.870 1.927 2.006 3.668; 1.912 1.999 2.136 2.164 |
| VASP | supercell | pbesol | 300 eV | 112 | one point | +2 | −358.41862 | 1.897 1.958 3.657 3.867; 1.895 1.953 2.102 2.125 |
| VASP | supercell | r2scan+rvv10 | 420 eV | 112 | one point |  | −866.69235 | 1.460 1.509 3.675 3.852 |
| VASP | supercell | r2scan+rvv10 | 420 eV | 112 | one point | -1 | −861.44049 | 2.039 2.074 3.687 3.824 |
| VASP | supercell | r2scan+rvv10 | 420 eV | 112 | one point | +1 | −865.46867 | 1.487 1.524 3.708 3.892; 1.502 1.651 2.053 2.101 |
| VASP | supercell | r2scan+rvv10 | 420 eV | 112 | one point | +3 | −868.20240 | 1.445 1.503 1.519 1.541 |
| VASP | supercell | r2scan+rvv10 | 420 eV | 112 | one point |  | −863.58189 | 1.715 1.726 3.700 3.865; 1.811 1.823 2.247 3.712 |
| VASP | supercell | r2scan+rvv10 | 420 eV | 112 | one point | +2 | −867.13375 | 1.466 1.530 3.699 3.890; 1.472 1.532 1.779 1.873 |
| VASP | supercell distorted for a carrier | pbesol | 300 eV | 112 | one point | -1 | −351.61072 | 2.545 2.611 3.637 3.824 |
| VASP | supercell distorted for a carrier | pbesol | 300 eV | 112 | one point | -1 | −351.61311 | 2.546 2.610 3.635 3.823 |
| VASP | supercell distorted for a carrier | pbesol | 300 eV | 112 | one point | -1 | −351.60420 | 2.553 2.620 3.632 3.820 |
| VASP | supercell distorted for a carrier | pbesol | 300 eV | 112 | one point | -1 | −351.57873 | 2.570 2.641 3.634 3.821 |
| VASP | supercell distorted for a carrier | r2scan+rvv10 | 420 eV | 112 | one point | -1 | −861.30212 | 2.280 2.354 3.660 3.786 |
| VASP | supercell | pbesol | 300 eV | 112 | one point | -1 | −351.71198 | 2.385 2.414 3.647 3.837 |
